# Powder patterns and thermal motion: SiMo3H22, polymorph S5

DFT here is VASP in r²SCAN+rVV10.

The nominal charges in SiMo3H22 are Si +4, Mo +6 and H -1.

Conventional cell of polymorph S5 in DFT, without thermal expansion
| Space group | a (Å) | b | c | α (°) | β | γ |
| --- | --- | --- | --- | --- | --- | --- |
| P1 | 2.933 | 5.045 | 39.322 | 87.9 | 89.6 | 90.0 |

Its highest X-ray peaks from 2θ = 3.1° to 70°, simulated for a wavelength of 1.5406 Å and lines 0.12° wide, each given by the reflection that adds the most at its top
| h k l | d (Å) | 2θ (°) | Peak's height (highest = 100) |
| --- | --- | --- | --- |
| 0 0 2 | 19.648 | 4.49 | 100 |
| 0 0 3 | 13.098 | 6.74 | 20 |
| 0 0 4 | 9.824 | 8.99 | 3 |
| 1 −1 0 | 2.535 | 35.38 | 2 |
| 0 2 1 | 2.521 | 35.58 | 2 |
| 1 −3 0 | 1.458 | 63.78 | 1 |

Limits and warnings
Texture, absorption, anomalous scattering and diffuse scattering are left out.
The peaks' angles have no error bar, since the learned potential's relaxed structure is too far from DFT's for their lines to be compared.
No thermal factors or expansion could be calculated for S5, since too many of its interpolated phonons in the learned potential are imaginary.
Ordinary hydrogen gives neutrons a large incoherent background, and the deuteride's strengths would differ.
